# Searches of neighbouring compositions: Er3Al4O4F13

DFT here is VASP in r²SCAN+rVV10. “The potential” is a learned interatomic potential.

ErAlOF4, as DFT relaxed it:
P1; a 5.272, b 5.304, c 7.241, α 69.4, β 70.1, γ 71.0
Er 0.433 0.562 0.762
Er 0.556 0.448 0.239
Al 0.020 0.987 0.025
Al 0.994 0.010 0.485
O 0.933 0.110 0.241
O 0.318 0.704 0.025
F 0.784 0.759 0.135
F 0.257 0.200 0.415
F 0.206 0.250 0.850
F 0.751 0.789 0.604
F 0.046 0.911 0.751
F 0.715 0.307 0.544
F 0.701 0.263 0.958
F 0.284 0.699 0.467
Er has 7 O/F at 2.12–2.41 Å; Al has 5 or 6 O/F at 1.77–1.91 Å.

The relaxation of ErAlOF4 on the coarser k-mesh, printed by the script:
step   energy/eV  volume/Å³  force/(eV/Å)  pressure/GPa  cycles
   1   -171.5178    176.782        0.3172        -1.622      10
   2  -171.55217    173.254        0.0333        -0.013      13
   3  -171.55259    173.379        0.0087         0.027      12

VASP's OSZICAR for ErAlOF4, on the final 5×5×4 k-mesh:
       N       E                     dE             d eps       ncg     rms          rms(c)
DAV:   1    -0.171614702870E+03   -0.17161E+03   -0.32609E+00 12176   0.215E+01    0.313E+00
DAV:   2    -0.171554346052E+03    0.60357E-01   -0.34685E-01 11824   0.645E+00    0.206E+00
DAV:   3    -0.171554000377E+03    0.34568E-03   -0.72065E-02 12992   0.202E+00    0.130E+00
DAV:   4    -0.171553565073E+03    0.43530E-03   -0.16310E-02 12224   0.150E+00    0.425E-01
DAV:   5    -0.171552570223E+03    0.99485E-03   -0.30892E-03 12664   0.671E-01    0.891E-02
DAV:   6    -0.171552621084E+03   -0.50861E-04   -0.85757E-04 12608   0.202E-01    0.496E-02
DAV:   7    -0.171552613517E+03    0.75666E-05   -0.10116E-04 11520   0.113E-01    0.214E-02
DAV:   8    -0.171552614584E+03   -0.10670E-05   -0.69013E-06  6496   0.420E-02
   1 F= -.17155261E+03 E0= -.17155261E+03  d E =-.303409E-33

Er2Al3O3F9, as DFT relaxed it:
P1; a 5.184, b 5.467, c 8.069, α 89.6, β 81.2, γ 72.1
Er 0.176 0.875 0.555
Er 0.023 0.585 0.975
Al 0.608 0.233 0.758
Al 0.329 0.090 0.135
Al 0.816 0.419 0.388
O 0.404 0.265 0.963
O 0.817 0.205 0.547
O 0.988 0.337 0.187
F 0.424 0.027 0.686
F 0.336 0.089 0.357
F 0.668 0.864 0.120
F 0.891 0.936 0.801
F 0.794 0.439 0.826
F 0.916 0.665 0.467
F 0.208 0.838 0.087
F 0.324 0.534 0.714
F 0.474 0.576 0.379
Er has 7 O/F at 2.13–2.38 Å; Al has 4 to 6 O/F at 1.72–1.91 Å.

The relaxation of Er2Al3O3F9 on the coarser k-mesh, printed by the script:
step   energy/eV  volume/Å³  force/(eV/Å)  pressure/GPa  cycles
   1  -197.12045    220.911        0.3228        -1.239      10
   2  -197.14232    216.513        0.3178        -0.397      13
   3  -197.16263    214.318        0.0468         0.035      13
   4  -197.16301      214.7        0.0228         0.058      12
   5  -197.16354    214.878        0.0059        -0.045      11

VASP's OSZICAR for Er2Al3O3F9, on the final 5×5×3 k-mesh:
       N       E                     dE             d eps       ncg     rms          rms(c)
DAV:   1    -0.197179103155E+03   -0.19718E+03   -0.34381E+00 10480   0.203E+01    0.330E+00
DAV:   2    -0.197165995164E+03    0.13108E-01   -0.23442E-01 10360   0.481E+00    0.253E+00
DAV:   3    -0.197166390362E+03   -0.39520E-03   -0.93046E-02 11456   0.286E+00    0.971E-01
DAV:   4    -0.197163472101E+03    0.29183E-02   -0.28841E-02 10944   0.219E+00    0.433E-01
DAV:   5    -0.197163227059E+03    0.24504E-03   -0.25949E-03 10760   0.428E-01    0.114E-01
DAV:   6    -0.197163097583E+03    0.12948E-03   -0.12501E-03 11512   0.384E-01    0.552E-02
DAV:   7    -0.197163111901E+03   -0.14318E-04   -0.16487E-04 10136   0.135E-01    0.190E-02
DAV:   8    -0.197163113927E+03   -0.20264E-05   -0.13476E-05  6280   0.388E-02
   1 F= -.19716311E+03 E0= -.19716311E+03  d E =-.462147E-23

Er3Al6O5F17, as DFT relaxed it:
P1; a 6.949, b 7.362, c 8.066, α 94.6, β 113.5, γ 97.2
Er 0.687 0.103 0.205
Er 0.354 0.894 0.724
Er 0.141 0.829 0.144
Al 0.515 0.314 0.554
Al 0.929 0.497 0.692
Al 0.575 0.736 0.486
Al 0.102 0.543 0.409
Al 0.430 0.503 0.954
Al 0.865 0.073 0.775
O 0.301 0.741 0.421
O 0.784 0.274 0.693
O 0.666 0.529 0.530
O 0.660 0.887 0.684
O 0.106 0.633 0.619
F 0.543 0.721 0.938
F 0.355 0.952 0.022
F 0.269 0.386 0.401
F 0.914 0.338 0.392
F 0.050 0.011 0.692
F 0.942 0.586 0.192
F 0.651 0.854 0.339
F 0.960 0.968 0.260
F 0.960 0.658 0.880
F 0.351 0.122 0.579
F 0.493 0.163 0.351
F 0.028 0.075 0.001
F 0.488 0.428 0.761
F 0.167 0.390 0.831
F 0.561 0.360 0.099
F 0.339 0.608 0.113
F 0.639 0.097 0.929
Er has 7 or 8 O/F at 2.11–2.47 Å; Al has 4 to 6 O/F at 1.70–1.90 Å.

The relaxation of Er3Al6O5F17 on the coarser k-mesh, printed by the script:
step   energy/eV  volume/Å³  force/(eV/Å)  pressure/GPa  cycles
   1  -338.27336     382.35        0.3471        -0.889       8
   2  -338.31339    374.741        0.3352        -0.005      13
   3  -338.34633    370.921        0.1396         0.441      11
   4  -338.35573    371.901        0.0591        -0.051      12
   5  -338.35624    371.544        0.0144         0.103      10

VASP's OSZICAR for Er3Al6O5F17, on the final 4×3×3 k-mesh:
       N       E                     dE             d eps       ncg     rms          rms(c)
DAV:   1    -0.338433793373E+03   -0.33843E+03   -0.51991E+00  9424   0.175E+01    0.405E+00
DAV:   2    -0.338364317160E+03    0.69476E-01   -0.49805E-01  9728   0.522E+00    0.315E+00
DAV:   3    -0.338359010988E+03    0.53062E-02   -0.15202E-01 10104   0.246E+00    0.181E+00
DAV:   4    -0.338359077432E+03   -0.66444E-04   -0.53378E-02  9800   0.178E+00    0.687E-01
DAV:   5    -0.338355958907E+03    0.31185E-02   -0.91093E-03  9728   0.651E-01    0.204E-01
DAV:   6    -0.338356001740E+03   -0.42834E-04   -0.18568E-03  9720   0.265E-01    0.106E-01
DAV:   7    -0.338356023136E+03   -0.21395E-04   -0.13693E-04  9448   0.954E-02    0.411E-02
DAV:   8    -0.338356022338E+03    0.79814E-06   -0.31439E-06  4304   0.302E-02
   1 F= -.33835602E+03 E0= -.33835602E+03  d E =-.272630E-19

The lowest states of the two searches for Er4Al5O5F17, in the potential:
group  atoms  Å³/atom  meV/atom
P1        62    12.27       0.0
P1        62    12.23       0.1
P1        62    11.93       0.9
P1        62    12.33       2.7
P1        62    12.02       2.9
P1        62    12.37       4.2
P1        62    12.33       4.6
P1        62    12.13       6.8
P1        62    12.36       9.6
P1        62    12.13       9.6
P1        62    11.94      10.3
P1        62    12.23      13.0

The lowest of them:
P1; a 5.003, b 12.608, c 12.845, α 107.6, β 97.0, γ 94.8
Er 0.359 0.377 0.703
Er 0.487 0.675 0.324
Er 0.829 0.354 0.435
Er 0.919 0.578 0.689
Er 0.960 0.050 0.745
Er 0.948 0.705 0.064
Er 0.822 0.128 0.015
Er 0.478 0.819 0.824
Al 0.656 0.962 0.321
Al 0.767 0.130 0.506
Al 0.936 0.433 0.895
Al 0.243 0.393 0.225
Al 0.377 0.918 0.525
Al 0.249 0.121 0.369
Al 0.463 0.514 0.054
Al 0.424 0.271 0.896
Al 0.407 0.988 0.124
Al 0.056 0.669 0.475
O 0.369 0.018 0.266
O 0.776 0.522 0.001
O 0.645 0.337 0.829
O 0.371 0.499 0.181
O 0.549 0.207 0.447
O 0.523 0.000 0.455
O 0.241 0.389 0.955
O 0.265 0.782 0.454
O 0.049 0.463 0.781
O 0.950 0.058 0.398
F 0.044 0.245 0.555
F 0.167 0.159 0.918
F 0.137 0.996 0.589
F 0.160 0.449 0.576
F 0.892 0.617 0.330
F 0.622 0.281 0.025
F 0.839 0.545 0.494
F 0.720 0.732 0.714
F 0.657 0.408 0.592
F 0.772 0.741 0.495
F 0.480 0.363 0.316
F 0.235 0.851 0.071
F 0.617 0.124 0.153
F 0.503 0.970 0.988
F 0.622 0.138 0.849
F 0.700 0.768 0.952
F 0.823 0.969 0.863
F 0.717 0.930 0.177
F 0.112 0.045 0.085
F 0.741 0.140 0.642
F 0.263 0.602 0.000
F 0.613 0.931 0.641
F 0.241 0.934 0.769
F 0.716 0.832 0.324
F 0.556 0.551 0.762
F 0.971 0.404 0.292
F 0.307 0.578 0.425
F 0.190 0.736 0.220
F 0.181 0.695 0.623
F 0.206 0.217 0.759
F 0.630 0.662 0.153
F 0.154 0.706 0.837
F 0.078 0.227 0.339
F 0.130 0.269 0.124
Er has 6 to 8 O/F at 2.08–2.55 Å; Al has 4 to 6 O/F at 1.68–1.99 Å.

The lowest states of the two searches for Er2Al3O3F9, in the potential:
group  atoms  Å³/atom  meV/atom
P1        17    12.99       0.0
P1        17    13.26      18.8
P1        34    12.11      19.4
P1        34    12.05      20.2
P1        34    12.16      20.3
P1        34    12.04      21.2
P1        34    12.36      21.8
P1        34    12.20      22.1
P1        17    12.20      23.5
P1        17    11.75      25.4
P1        17    11.81      26.0
P1        34    11.89      26.3

The lowest of them:
P1; a 5.239, b 5.496, c 8.181, α 89.3, β 80.2, γ 72.3
Er 0.180 0.878 0.556
Er 0.019 0.583 0.976
Al 0.607 0.234 0.759
Al 0.321 0.088 0.132
Al 0.825 0.420 0.392
O 0.396 0.260 0.960
O 0.824 0.209 0.550
O 0.990 0.340 0.191
F 0.426 0.038 0.680
F 0.334 0.085 0.350
F 0.652 0.859 0.112
F 0.884 0.932 0.798
F 0.795 0.428 0.830
F 0.931 0.661 0.465
F 0.190 0.845 0.089
F 0.331 0.540 0.719
F 0.490 0.578 0.387
Er has 7 O/F at 2.15–2.40 Å; Al has 4 to 6 O/F at 1.72–1.93 Å.

The lowest states of the two searches for ErAlOF4, in the potential:
group  atoms  Å³/atom  meV/atom
P1        14    12.63       0.0
P1        14    12.63       0.0
Pm        28    12.65       2.4
Pm        28    12.66       3.6
P1        14    12.61       4.4
P1        14    12.61       4.4
P1        28    12.60       6.0
Pm        28    12.70       7.7
P21/c     56    11.11      10.5
P1        28    12.63      10.6
P1        28    12.64      10.8
C2        14    12.71      13.9

The lowest of them:
P1; a 5.299, b 5.321, c 7.347, α 69.2, β 70.1, γ 70.6
Er 0.434 0.562 0.763
Er 0.555 0.449 0.238
Al 0.019 0.987 0.029
Al 0.994 0.009 0.486
O 0.929 0.104 0.246
O 0.314 0.703 0.026
F 0.784 0.763 0.127
F 0.252 0.201 0.409
F 0.209 0.245 0.859
F 0.753 0.790 0.607
F 0.052 0.915 0.743
F 0.714 0.307 0.542
F 0.708 0.266 0.958
F 0.284 0.698 0.467
Er has 7 O/F at 2.14–2.43 Å; Al has 5 or 6 O/F at 1.77–1.90 Å.

The lowest states of the two searches for Er4Al4O5F14, in the potential:
group  atoms  Å³/atom  meV/atom
P1        54    11.56       0.0
P1        54    11.47      11.5
P1        54    11.56      11.9
P1        54    11.40      14.1
P1        54    11.42      14.7
P1        54    11.94      15.0
P1        27    12.01      24.8
P1        27    11.56      25.2
P1        27    12.19      25.5
P1        27    11.47      25.5
P1        27    12.56      25.7
P1        27    11.45      25.9

The lowest of them:
P1; a 7.192, b 9.316, c 9.382, α 83.4, β 90.0, γ 90.0
Er 0.248 0.646 0.445
Er 0.249 0.216 0.803
Er 0.502 0.883 0.949
Er 0.498 0.301 0.384
Er 0.748 0.647 0.432
Er 0.748 0.219 0.800
Er 0.995 0.883 0.949
Er 0.999 0.301 0.383
Al 0.248 0.635 0.855
Al 0.498 0.434 0.976
Al 0.498 0.906 0.364
Al 0.248 0.028 0.168
Al 0.748 0.624 0.837
Al 0.999 0.433 0.975
Al 0.999 0.906 0.364
Al 0.748 0.026 0.166
O 0.505 0.627 0.894
O 0.249 0.442 0.930
O 0.248 0.895 0.342
O 0.498 0.989 0.176
O 0.248 0.022 0.978
O 0.991 0.627 0.894
O 0.748 0.433 0.923
O 0.748 0.893 0.341
O 0.998 0.989 0.175
O 0.748 0.033 0.975
F 0.501 0.419 0.159
F 0.248 0.825 0.793
F 0.494 0.709 0.294
F 0.498 0.067 0.765
F 0.499 0.784 0.526
F 0.499 0.068 0.444
F 0.499 0.503 0.492
F 0.496 0.346 0.731
F 0.492 0.242 0.973
F 0.249 0.598 0.676
F 0.996 0.420 0.158
F 0.248 0.732 0.037
F 0.998 0.503 0.492
F 0.248 0.446 0.335
F 0.748 0.444 0.333
F 0.749 0.819 0.798
F 0.997 0.784 0.526
F 0.999 0.068 0.764
F 0.998 0.068 0.443
F 0.248 0.193 0.247
F 0.003 0.709 0.294
F 0.001 0.349 0.735
F 0.005 0.241 0.975
F 0.748 0.593 0.662
F 0.748 0.191 0.247
F 0.749 0.765 0.064
F 0.749 0.252 0.543
F 0.247 0.251 0.543
Er has 9 O/F at 2.16–2.54 Å; Al has 5 or 6 O/F at 1.71–2.02 Å.

The lowest of them:
Cc; a 9.036, b 5.244, c 23.077, α 90.0, β 97.0, γ 90.0
Er 4a 0.311 0.911 0.232
Er 4a 0.705 0.909 0.437
Al 4a 0.559 0.593 0.012
Al 4a 0.397 0.911 0.513
Al 4a 0.508 0.591 0.834
Al 4a 0.616 0.916 0.133
O 4a 0.529 0.901 0.984
O 4a 0.222 0.955 0.993
O 4a 0.405 0.401 0.989
F 4a 0.870 0.084 0.287
F 4a 0.146 0.010 0.289
F 4a 0.471 0.133 0.288
F 4a 0.548 0.685 0.379
F 4a 0.648 0.233 0.379
F 4a 0.367 0.313 0.378
F 4a 0.728 0.986 0.583
F 4a 0.449 0.931 0.588
F 4a 0.571 0.376 0.587
F 4a 0.256 0.241 0.178
F 4a 0.481 0.805 0.178
F 4a 0.644 0.193 0.178
Er has 6 O/F at 2.16–2.30 Å; Al has 4 or 6 O/F at 1.71–1.90 Å.

The lowest states of the two searches for Er3Al6O5F17, in the potential:
group  atoms  Å³/atom  meV/atom
P1        31    12.33       0.0
P1        31    12.53      12.8
P1        31    12.63      13.9
P1        62    12.62      16.7
P1        62    12.56      17.1
P1        31    12.64      19.6
P1        31    12.77      22.7
P1        31    13.25      23.1
P1        31    13.53      23.2
P1        62    13.12      25.7
P1        62    12.76      27.9
P1        62    12.85      27.9

The lowest of them:
P1; a 6.973, b 7.415, c 8.151, α 94.1, β 112.9, γ 96.8
Er 0.690 0.108 0.205
Er 0.349 0.894 0.719
Er 0.140 0.821 0.141
Al 0.521 0.318 0.559
Al 0.928 0.499 0.695
Al 0.576 0.738 0.487
Al 0.105 0.542 0.413
Al 0.426 0.500 0.949
Al 0.861 0.072 0.771
O 0.302 0.740 0.423
O 0.787 0.277 0.697
O 0.669 0.534 0.538
O 0.657 0.891 0.678
O 0.101 0.631 0.617
F 0.526 0.715 0.924
F 0.358 0.956 0.032
F 0.277 0.390 0.412
F 0.917 0.339 0.390
F 0.048 0.013 0.692
F 0.950 0.585 0.199
F 0.645 0.854 0.337
F 0.960 0.966 0.259
F 0.960 0.655 0.880
F 0.357 0.125 0.578
F 0.510 0.180 0.360
F 0.014 0.062 0.991
F 0.487 0.422 0.762
F 0.166 0.393 0.831
F 0.564 0.363 0.094
F 0.338 0.604 0.108
F 0.631 0.089 0.926
Er has 7 or 8 O/F at 2.14–2.54 Å; Al has 4 to 6 O/F at 1.70–1.90 Å.
